# Phonons of F2-1 in DFT: Na13Li5Cu4Ag2Cl24

Calculated with VASP (r²SCAN+rVV10) and phonopy.

## The displacements

| Run | Atom | Displacement (Å) | Energy above the undisplaced cell (meV) | Restoring force over displacement (eV/Å²) | Electronic steps |
| --- | --- | --- | --- | --- | --- |
| 1 | Li 1 | 0.0200 −0.0000 0.0000 | 0.31 | 2.416 | 17 |
| 2 | Li 1 | 0.0063 0.0190 −0.0000 | 0.32 | 2.980 | 16 |
| 3 | Li 1 | 0.0062 0.0064 0.0179 | 0.48 | 2.796 | 16 |
| 4 | Li 2 | 0.0200 −0.0000 0.0000 | 0.25 | 1.278 | 16 |
| 5 | Li 2 | 0.0063 0.0190 −0.0000 | 0.21 | 0.597 | 17 |
| 6 | Li 2 | 0.0062 0.0064 0.0179 | 0.35 | 0.949 | 16 |
| 7 | Li 3 | 0.0200 −0.0000 0.0000 | 0.31 | 1.546 | 16 |
| 8 | Li 3 | 0.0063 0.0190 −0.0000 | 0.24 | 1.746 | 16 |
| 9 | Li 3 | 0.0062 0.0064 0.0179 | 0.02 | 1.143 | 14 |
| 10 | Li 4 | 0.0200 −0.0000 0.0000 | 0.14 | 2.149 | 15 |
| 11 | Li 4 | 0.0063 0.0190 −0.0000 | 0.14 | 0.613 | 16 |
| 12 | Li 4 | 0.0062 0.0064 0.0179 | 0.28 | 1.026 | 14 |
| 13 | Li 5 | 0.0200 −0.0000 0.0000 | 0.24 | 1.480 | 16 |
| 14 | Li 5 | 0.0063 0.0190 −0.0000 | 0.18 | 1.654 | 17 |
| 15 | Li 5 | 0.0062 0.0064 0.0179 | 0.21 | 1.885 | 15 |
| 16 | Na 6 | 0.0200 −0.0000 0.0000 | 0.47 | 2.429 | 16 |
| 17 | Na 6 | 0.0063 0.0190 −0.0000 | 0.36 | 2.563 | 14 |
| 18 | Na 6 | 0.0062 0.0064 0.0179 | 0.62 | 2.685 | 14 |
| 19 | Na 7 | 0.0200 −0.0000 0.0000 | 0.43 | 3.123 | 16 |
| 20 | Na 7 | 0.0063 0.0190 −0.0000 | 0.48 | 2.479 | 14 |
| 21 | Na 7 | 0.0062 0.0064 0.0179 | 0.36 | 2.271 | 17 |
| 22 | Na 8 | 0.0200 −0.0000 0.0000 | 0.55 | 2.438 | 15 |
| 23 | Na 8 | 0.0063 0.0190 −0.0000 | 0.25 | 1.748 | 16 |
| 24 | Na 8 | 0.0062 0.0064 0.0179 | 0.58 | 2.901 | 14 |
| 25 | Na 9 | 0.0200 −0.0000 0.0000 | 0.53 | 3.454 | 16 |
| 26 | Na 9 | 0.0063 0.0190 −0.0000 | 0.48 | 3.689 | 16 |
| 27 | Na 9 | 0.0062 0.0064 0.0179 | 0.39 | 2.587 | 14 |
| 28 | Na 10 | 0.0200 −0.0000 0.0000 | 0.51 | 2.144 | 16 |
| 29 | Na 10 | 0.0063 0.0190 −0.0000 | 0.68 | 2.567 | 16 |
| 30 | Na 10 | 0.0062 0.0064 0.0179 | 0.49 | 3.317 | 16 |
| 31 | Na 11 | 0.0200 −0.0000 0.0000 | 0.56 | 3.177 | 16 |
| 32 | Na 11 | 0.0063 0.0190 −0.0000 | 0.70 | 3.053 | 15 |
| 33 | Na 11 | 0.0062 0.0064 0.0179 | 0.51 | 2.632 | 16 |
| 34 | Na 12 | 0.0200 −0.0000 0.0000 | 0.57 | 3.194 | 15 |
| 35 | Na 12 | 0.0063 0.0190 −0.0000 | 0.65 | 3.050 | 16 |
| 36 | Na 12 | 0.0062 0.0064 0.0179 | 0.52 | 3.276 | 16 |
| 37 | Na 13 | 0.0200 −0.0000 0.0000 | 0.49 | 1.395 | 16 |
| 38 | Na 13 | 0.0063 0.0190 −0.0000 | 0.64 | 3.542 | 14 |
| 39 | Na 13 | 0.0062 0.0064 0.0179 | 0.41 | 2.095 | 14 |
| 40 | Na 14 | 0.0200 −0.0000 0.0000 | 0.66 | 2.467 | 16 |
| 41 | Na 14 | 0.0063 0.0190 −0.0000 | 0.43 | 1.892 | 17 |
| 42 | Na 14 | 0.0062 0.0064 0.0179 | 0.67 | 2.908 | 14 |
| 43 | Na 15 | 0.0200 −0.0000 0.0000 | 0.48 | 2.435 | 16 |
| 44 | Na 15 | 0.0063 0.0190 −0.0000 | 0.70 | 2.286 | 16 |
| 45 | Na 15 | 0.0062 0.0064 0.0179 | 0.57 | 2.335 | 16 |
| 46 | Na 16 | 0.0200 −0.0000 0.0000 | 0.44 | 1.531 | 18 |
| 47 | Na 16 | 0.0063 0.0190 −0.0000 | 0.68 | 3.133 | 16 |
| 48 | Na 16 | 0.0062 0.0064 0.0179 | 0.38 | 1.898 | 16 |
| 49 | Na 17 | 0.0200 −0.0000 0.0000 | 0.55 | 2.232 | 14 |
| 50 | Na 17 | 0.0063 0.0190 −0.0000 | 0.80 | 2.580 | 16 |
| 51 | Na 17 | 0.0062 0.0064 0.0179 | 0.60 | 2.667 | 16 |
| 52 | Na 18 | 0.0200 −0.0000 0.0000 | 0.56 | 1.309 | 14 |
| 53 | Na 18 | 0.0063 0.0190 −0.0000 | 0.72 | 2.719 | 15 |
| 54 | Na 18 | 0.0062 0.0064 0.0179 | 0.51 | 2.896 | 15 |
| 55 | Cl 19 | 0.0200 −0.0000 0.0000 | 0.45 | 2.373 | 14 |
| 56 | Cl 19 | 0.0063 0.0190 −0.0000 | 0.55 | 2.858 | 16 |
| 57 | Cl 19 | 0.0062 0.0064 0.0179 | 0.56 | 3.200 | 17 |
| 58 | Cl 20 | 0.0200 −0.0000 0.0000 | 0.92 | 3.501 | 15 |
| 59 | Cl 20 | 0.0063 0.0190 −0.0000 | 0.85 | 3.687 | 16 |
| 60 | Cl 20 | 0.0062 0.0064 0.0179 | 0.79 | 4.103 | 15 |
| 61 | Cl 21 | 0.0200 −0.0000 0.0000 | 1.04 | 5.875 | 15 |
| 62 | Cl 21 | 0.0063 0.0190 −0.0000 | 0.59 | 2.763 | 14 |
| 63 | Cl 21 | 0.0062 0.0064 0.0179 | 0.63 | 3.306 | 16 |
| 64 | Cl 22 | 0.0200 −0.0000 0.0000 | 0.43 | 2.156 | 16 |
| 65 | Cl 22 | 0.0063 0.0190 −0.0000 | 0.53 | 2.494 | 16 |
| 66 | Cl 22 | 0.0062 0.0064 0.0179 | 0.61 | 2.638 | 16 |
| 67 | Cl 23 | 0.0200 −0.0000 0.0000 | 0.79 | 3.368 | 14 |
| 68 | Cl 23 | 0.0063 0.0190 −0.0000 | 1.11 | 4.958 | 16 |
| 69 | Cl 23 | 0.0062 0.0064 0.0179 | 0.73 | 3.161 | 16 |
| 70 | Cl 24 | 0.0200 −0.0000 0.0000 | 0.54 | 3.100 | 16 |
| 71 | Cl 24 | 0.0063 0.0190 −0.0000 | 0.73 | 3.642 | 16 |
| 72 | Cl 24 | 0.0062 0.0064 0.0179 | 0.53 | 2.774 | 16 |
| 73 | Cl 25 | 0.0200 −0.0000 0.0000 | 0.59 | 3.060 | 14 |
| 74 | Cl 25 | 0.0063 0.0190 −0.0000 | 0.78 | 3.769 | 14 |
| 75 | Cl 25 | 0.0062 0.0064 0.0179 | 0.74 | 3.598 | 16 |
| 76 | Cl 26 | 0.0200 −0.0000 0.0000 | 0.34 | 2.781 | 16 |
| 77 | Cl 26 | 0.0063 0.0190 −0.0000 | 0.86 | 4.080 | 16 |
| 78 | Cl 26 | 0.0062 0.0064 0.0179 | 0.69 | 3.239 | 14 |
| 79 | Cl 27 | 0.0200 −0.0000 0.0000 | 0.60 | 3.193 | 14 |
| 80 | Cl 27 | 0.0063 0.0190 −0.0000 | 0.72 | 3.928 | 14 |
| 81 | Cl 27 | 0.0062 0.0064 0.0179 | 0.58 | 3.023 | 14 |
| 82 | Cl 28 | 0.0200 −0.0000 0.0000 | 1.30 | 6.073 | 16 |
| 83 | Cl 28 | 0.0063 0.0190 −0.0000 | 0.83 | 4.065 | 14 |
| 84 | Cl 28 | 0.0062 0.0064 0.0179 | 1.16 | 5.396 | 14 |
| 85 | Cl 29 | 0.0200 −0.0000 0.0000 | 0.75 | 3.214 | 15 |
| 86 | Cl 29 | 0.0063 0.0190 −0.0000 | 0.80 | 3.458 | 16 |
| 87 | Cl 29 | 0.0062 0.0064 0.0179 | 0.86 | 3.578 | 16 |
| 88 | Cl 30 | 0.0200 −0.0000 0.0000 | 0.63 | 3.033 | 16 |
| 89 | Cl 30 | 0.0063 0.0190 −0.0000 | 0.72 | 3.574 | 16 |
| 90 | Cl 30 | 0.0062 0.0064 0.0179 | 0.58 | 2.893 | 14 |
| 91 | Cl 31 | 0.0200 −0.0000 0.0000 | 0.70 | 3.014 | 15 |
| 92 | Cl 31 | 0.0063 0.0190 −0.0000 | 1.31 | 5.425 | 16 |
| 93 | Cl 31 | 0.0062 0.0064 0.0179 | 0.63 | 2.538 | 16 |
| 94 | Cl 32 | 0.0200 −0.0000 0.0000 | 0.70 | 3.216 | 14 |
| 95 | Cl 32 | 0.0063 0.0190 −0.0000 | 0.75 | 3.794 | 17 |
| 96 | Cl 32 | 0.0062 0.0064 0.0179 | 0.70 | 3.064 | 16 |
| 97 | Cl 33 | 0.0200 −0.0000 0.0000 | 0.68 | 3.356 | 16 |
| 98 | Cl 33 | 0.0063 0.0190 −0.0000 | 0.74 | 3.482 | 16 |
| 99 | Cl 33 | 0.0062 0.0064 0.0179 | 0.65 | 3.434 | 16 |
| 100 | Cl 34 | 0.0200 −0.0000 0.0000 | 0.79 | 3.113 | 16 |
| 101 | Cl 34 | 0.0063 0.0190 −0.0000 | 0.75 | 3.924 | 16 |
| 102 | Cl 34 | 0.0062 0.0064 0.0179 | 0.70 | 3.291 | 15 |
| 103 | Cl 35 | 0.0200 −0.0000 0.0000 | 0.44 | 2.463 | 14 |
| 104 | Cl 35 | 0.0063 0.0190 −0.0000 | 0.46 | 3.119 | 16 |
| 105 | Cl 35 | 0.0062 0.0064 0.0179 | 0.44 | 2.451 | 15 |
| 106 | Cl 36 | 0.0200 −0.0000 0.0000 | 0.65 | 4.115 | 14 |
| 107 | Cl 36 | 0.0063 0.0190 −0.0000 | 0.63 | 3.154 | 16 |
| 108 | Cl 36 | 0.0062 0.0064 0.0179 | 1.53 | 7.237 | 14 |
| 109 | Cl 37 | 0.0200 −0.0000 0.0000 | 0.72 | 3.748 | 16 |
| 110 | Cl 37 | 0.0063 0.0190 −0.0000 | 0.62 | 3.211 | 16 |
| 111 | Cl 37 | 0.0062 0.0064 0.0179 | 0.71 | 4.867 | 16 |
| 112 | Cl 38 | 0.0200 −0.0000 0.0000 | 0.54 | 2.545 | 16 |
| 113 | Cl 38 | 0.0063 0.0190 −0.0000 | 0.78 | 4.343 | 16 |
| 114 | Cl 38 | 0.0062 0.0064 0.0179 | 0.44 | 2.458 | 15 |
| 115 | Cl 39 | 0.0200 −0.0000 0.0000 | 0.59 | 3.051 | 16 |
| 116 | Cl 39 | 0.0063 0.0190 −0.0000 | 0.52 | 3.442 | 14 |
| 117 | Cl 39 | 0.0062 0.0064 0.0179 | 0.51 | 3.001 | 14 |
| 118 | Cl 40 | 0.0200 −0.0000 0.0000 | 0.58 | 3.235 | 14 |
| 119 | Cl 40 | 0.0063 0.0190 −0.0000 | 0.42 | 2.638 | 16 |
| 120 | Cl 40 | 0.0062 0.0064 0.0179 | 0.54 | 3.083 | 15 |
| 121 | Cl 41 | 0.0200 −0.0000 0.0000 | 0.67 | 3.387 | 16 |
| 122 | Cl 41 | 0.0063 0.0190 −0.0000 | 0.67 | 3.095 | 16 |
| 123 | Cl 41 | 0.0062 0.0064 0.0179 | 0.77 | 3.804 | 16 |
| 124 | Cl 42 | 0.0200 −0.0000 0.0000 | 0.85 | 3.438 | 14 |
| 125 | Cl 42 | 0.0063 0.0190 −0.0000 | 1.40 | 6.430 | 15 |
| 126 | Cl 42 | 0.0062 0.0064 0.0179 | 0.80 | 3.478 | 14 |
| 127 | Cu 43 | 0.0200 −0.0000 0.0000 | −0.01 | 0.566 | 16 |
| 128 | Cu 43 | 0.0063 0.0190 −0.0000 | 1.51 | 7.587 | 16 |
| 129 | Cu 43 | 0.0062 0.0064 0.0179 | 0.05 | 0.600 | 14 |
| 130 | Cu 44 | 0.0200 −0.0000 0.0000 | 1.00 | 5.285 | 14 |
| 131 | Cu 44 | 0.0063 0.0190 −0.0000 | 0.16 | 1.115 | 16 |
| 132 | Cu 44 | 0.0062 0.0064 0.0179 | 0.66 | 2.750 | 14 |
| 133 | Cu 45 | 0.0200 −0.0000 0.0000 | −0.00 | 1.042 | 16 |
| 134 | Cu 45 | 0.0063 0.0190 −0.0000 | 1.08 | 5.919 | 14 |
| 135 | Cu 45 | 0.0062 0.0064 0.0179 | 0.19 | 1.348 | 15 |
| 136 | Cu 46 | 0.0200 −0.0000 0.0000 | 1.21 | 5.843 | 14 |
| 137 | Cu 46 | 0.0063 0.0190 −0.0000 | 0.48 | 2.499 | 14 |
| 138 | Cu 46 | 0.0062 0.0064 0.0179 | 1.62 | 8.677 | 15 |
| 139 | Ag 47 | 0.0200 −0.0000 0.0000 | 0.44 | 2.099 | 14 |
| 140 | Ag 47 | 0.0063 0.0190 −0.0000 | 0.44 | 2.056 | 14 |
| 141 | Ag 47 | 0.0062 0.0064 0.0179 | 0.40 | 2.392 | 16 |
| 142 | Ag 48 | 0.0200 −0.0000 0.0000 | 0.28 | 1.482 | 16 |
| 143 | Ag 48 | 0.0063 0.0190 −0.0000 | 0.67 | 3.390 | 14 |
| 144 | Ag 48 | 0.0062 0.0064 0.0179 | 0.41 | 1.811 | 16 |
| 145 | Li 1 | −0.0200 0.0000 −0.0000 | 0.39 | 1.285 | 16 |
| 146 | Li 1 | −0.0063 −0.0190 0.0000 | 0.59 | 1.204 | 16 |
| 147 | Li 1 | −0.0062 −0.0064 −0.0179 | 0.36 | 1.735 | 14 |
| 148 | Li 2 | −0.0200 0.0000 −0.0000 | 0.17 | 1.316 | 16 |
| 149 | Li 2 | −0.0063 −0.0190 0.0000 | 0.49 | 1.659 | 14 |
| 150 | Li 2 | −0.0062 −0.0064 −0.0179 | 0.34 | 1.677 | 16 |
| 151 | Li 3 | −0.0200 0.0000 −0.0000 | 0.25 | 2.081 | 14 |
| 152 | Li 3 | −0.0063 −0.0190 0.0000 | 0.33 | 1.755 | 14 |
| 153 | Li 3 | −0.0062 −0.0064 −0.0179 | 0.33 | 1.749 | 16 |
| 154 | Li 4 | −0.0200 0.0000 −0.0000 | 0.27 | 0.016 | 16 |
| 155 | Li 4 | −0.0063 −0.0190 0.0000 | 0.17 | 1.861 | 14 |
| 156 | Li 4 | −0.0062 −0.0064 −0.0179 | 0.20 | 1.297 | 14 |
| 157 | Li 5 | −0.0200 0.0000 −0.0000 | 0.41 | 1.017 | 16 |
| 158 | Li 5 | −0.0063 −0.0190 0.0000 | 0.20 | 0.872 | 17 |
| 159 | Li 5 | −0.0062 −0.0064 −0.0179 | 0.37 | 0.791 | 17 |
| 160 | Na 6 | −0.0200 0.0000 −0.0000 | 0.66 | 2.906 | 14 |
| 161 | Na 6 | −0.0063 −0.0190 0.0000 | 0.66 | 2.066 | 14 |
| 162 | Na 6 | −0.0062 −0.0064 −0.0179 | 0.52 | 2.618 | 16 |
| 163 | Na 7 | −0.0200 0.0000 −0.0000 | 0.78 | 2.350 | 16 |
| 164 | Na 7 | −0.0063 −0.0190 0.0000 | 0.81 | 2.834 | 17 |
| 165 | Na 7 | −0.0062 −0.0064 −0.0179 | 0.58 | 2.600 | 16 |
| 166 | Na 8 | −0.0200 0.0000 −0.0000 | 0.62 | 3.460 | 16 |
| 167 | Na 8 | −0.0063 −0.0190 0.0000 | 0.44 | 2.885 | 14 |
| 168 | Na 8 | −0.0062 −0.0064 −0.0179 | 0.57 | 3.552 | 16 |
| 169 | Na 9 | −0.0200 0.0000 −0.0000 | 0.66 | 2.459 | 15 |
| 170 | Na 9 | −0.0063 −0.0190 0.0000 | 0.54 | 1.366 | 14 |
| 171 | Na 9 | −0.0062 −0.0064 −0.0179 | 0.51 | 2.413 | 14 |
| 172 | Na 10 | −0.0200 0.0000 −0.0000 | 0.52 | 3.459 | 14 |
| 173 | Na 10 | −0.0063 −0.0190 0.0000 | 0.30 | 2.060 | 16 |
| 174 | Na 10 | −0.0062 −0.0064 −0.0179 | 0.69 | 2.779 | 14 |
| 175 | Na 11 | −0.0200 0.0000 −0.0000 | 0.46 | 2.387 | 16 |
| 176 | Na 11 | −0.0063 −0.0190 0.0000 | 0.58 | 2.991 | 16 |
| 177 | Na 11 | −0.0062 −0.0064 −0.0179 | 0.49 | 2.221 | 14 |
| 178 | Na 12 | −0.0200 0.0000 −0.0000 | 0.56 | 2.153 | 15 |
| 179 | Na 12 | −0.0063 −0.0190 0.0000 | 0.63 | 2.435 | 16 |
| 180 | Na 12 | −0.0062 −0.0064 −0.0179 | 0.57 | 2.746 | 16 |
| 181 | Na 13 | −0.0200 0.0000 −0.0000 | 0.09 | 1.641 | 14 |
| 182 | Na 13 | −0.0063 −0.0190 0.0000 | 0.47 | 2.412 | 15 |
| 183 | Na 13 | −0.0062 −0.0064 −0.0179 | 0.29 | 2.207 | 14 |
| 184 | Na 14 | −0.0200 0.0000 −0.0000 | 0.49 | 2.425 | 18 |
| 185 | Na 14 | −0.0063 −0.0190 0.0000 | 0.68 | 3.252 | 14 |
| 186 | Na 14 | −0.0062 −0.0064 −0.0179 | 0.38 | 2.453 | 16 |
| 187 | Na 15 | −0.0200 0.0000 −0.0000 | 0.35 | 2.260 | 16 |
| 188 | Na 15 | −0.0063 −0.0190 0.0000 | 0.38 | 2.750 | 15 |
| 189 | Na 15 | −0.0062 −0.0064 −0.0179 | 0.39 | 2.220 | 14 |
| 190 | Na 16 | −0.0200 0.0000 −0.0000 | 0.34 | 2.646 | 14 |
| 191 | Na 16 | −0.0063 −0.0190 0.0000 | 0.62 | 3.326 | 14 |
| 192 | Na 16 | −0.0062 −0.0064 −0.0179 | 0.41 | 2.028 | 14 |
| 193 | Na 17 | −0.0200 0.0000 −0.0000 | 0.56 | 2.952 | 14 |
| 194 | Na 17 | −0.0063 −0.0190 0.0000 | 0.56 | 3.708 | 16 |
| 195 | Na 17 | −0.0062 −0.0064 −0.0179 | 0.43 | 2.616 | 16 |
| 196 | Na 18 | −0.0200 0.0000 −0.0000 | 0.32 | 2.500 | 15 |
| 197 | Na 18 | −0.0063 −0.0190 0.0000 | 0.46 | 3.242 | 16 |
| 198 | Na 18 | −0.0062 −0.0064 −0.0179 | 0.55 | 2.187 | 16 |
| 199 | Cl 19 | −0.0200 0.0000 −0.0000 | 0.50 | 2.364 | 14 |
| 200 | Cl 19 | −0.0063 −0.0190 0.0000 | 0.60 | 2.850 | 14 |
| 201 | Cl 19 | −0.0062 −0.0064 −0.0179 | 0.72 | 3.214 | 16 |
| 202 | Cl 20 | −0.0200 0.0000 −0.0000 | 0.47 | 3.467 | 16 |
| 203 | Cl 20 | −0.0063 −0.0190 0.0000 | 0.62 | 3.709 | 17 |
| 204 | Cl 20 | −0.0062 −0.0064 −0.0179 | 0.85 | 4.124 | 16 |
| 205 | Cl 21 | −0.0200 0.0000 −0.0000 | 1.36 | 6.137 | 16 |
| 206 | Cl 21 | −0.0063 −0.0190 0.0000 | 0.52 | 2.813 | 16 |
| 207 | Cl 21 | −0.0062 −0.0064 −0.0179 | 0.70 | 3.363 | 16 |
| 208 | Cl 22 | −0.0200 0.0000 −0.0000 | 0.43 | 2.146 | 17 |
| 209 | Cl 22 | −0.0063 −0.0190 0.0000 | 0.47 | 2.520 | 16 |
| 210 | Cl 22 | −0.0062 −0.0064 −0.0179 | 0.44 | 2.577 | 14 |
| 211 | Cl 23 | −0.0200 0.0000 −0.0000 | 0.55 | 3.390 | 17 |
| 212 | Cl 23 | −0.0063 −0.0190 0.0000 | 0.93 | 5.268 | 16 |
| 213 | Cl 23 | −0.0062 −0.0064 −0.0179 | 0.53 | 3.165 | 16 |
| 214 | Cl 24 | −0.0200 0.0000 −0.0000 | 0.70 | 3.112 | 16 |
| 215 | Cl 24 | −0.0063 −0.0190 0.0000 | 0.72 | 3.638 | 15 |
| 216 | Cl 24 | −0.0062 −0.0064 −0.0179 | 0.59 | 2.794 | 16 |
| 217 | Cl 25 | −0.0200 0.0000 −0.0000 | 0.63 | 3.046 | 16 |
| 218 | Cl 25 | −0.0063 −0.0190 0.0000 | 0.73 | 3.788 | 16 |
| 219 | Cl 25 | −0.0062 −0.0064 −0.0179 | 0.69 | 3.589 | 14 |
| 220 | Cl 26 | −0.0200 0.0000 −0.0000 | 0.77 | 2.763 | 16 |
| 221 | Cl 26 | −0.0063 −0.0190 0.0000 | 0.80 | 4.072 | 16 |
| 222 | Cl 26 | −0.0062 −0.0064 −0.0179 | 0.60 | 3.243 | 16 |
| 223 | Cl 27 | −0.0200 0.0000 −0.0000 | 0.69 | 3.224 | 16 |
| 224 | Cl 27 | −0.0063 −0.0190 0.0000 | 0.86 | 3.997 | 16 |
| 225 | Cl 27 | −0.0062 −0.0064 −0.0179 | 0.63 | 3.024 | 16 |
| 226 | Cl 28 | −0.0200 0.0000 −0.0000 | 1.17 | 6.324 | 16 |
| 227 | Cl 28 | −0.0063 −0.0190 0.0000 | 0.79 | 4.042 | 16 |
| 228 | Cl 28 | −0.0062 −0.0064 −0.0179 | 1.06 | 5.718 | 15 |
| 229 | Cl 29 | −0.0200 0.0000 −0.0000 | 0.52 | 3.188 | 16 |
| 230 | Cl 29 | −0.0063 −0.0190 0.0000 | 0.57 | 3.390 | 16 |
| 231 | Cl 29 | −0.0062 −0.0064 −0.0179 | 0.58 | 3.607 | 15 |
| 232 | Cl 30 | −0.0200 0.0000 −0.0000 | 0.58 | 3.010 | 16 |
| 233 | Cl 30 | −0.0063 −0.0190 0.0000 | 0.71 | 3.592 | 16 |
| 234 | Cl 30 | −0.0062 −0.0064 −0.0179 | 0.59 | 2.875 | 15 |
| 235 | Cl 31 | −0.0200 0.0000 −0.0000 | 0.50 | 3.033 | 16 |
| 236 | Cl 31 | −0.0063 −0.0190 0.0000 | 0.77 | 4.988 | 16 |
| 237 | Cl 31 | −0.0062 −0.0064 −0.0179 | 0.39 | 2.549 | 16 |
| 238 | Cl 32 | −0.0200 0.0000 −0.0000 | 0.59 | 3.232 | 16 |
| 239 | Cl 32 | −0.0063 −0.0190 0.0000 | 0.76 | 3.788 | 16 |
| 240 | Cl 32 | −0.0062 −0.0064 −0.0179 | 0.53 | 3.094 | 16 |
| 241 | Cl 33 | −0.0200 0.0000 −0.0000 | 0.65 | 3.359 | 16 |
| 242 | Cl 33 | −0.0063 −0.0190 0.0000 | 0.65 | 3.472 | 14 |
| 243 | Cl 33 | −0.0062 −0.0064 −0.0179 | 0.71 | 3.422 | 16 |
| 244 | Cl 34 | −0.0200 0.0000 −0.0000 | 0.46 | 3.131 | 16 |
| 245 | Cl 34 | −0.0063 −0.0190 0.0000 | 0.86 | 4.152 | 16 |
| 246 | Cl 34 | −0.0062 −0.0064 −0.0179 | 0.61 | 3.305 | 17 |
| 247 | Cl 35 | −0.0200 0.0000 −0.0000 | 0.55 | 2.432 | 16 |
| 248 | Cl 35 | −0.0063 −0.0190 0.0000 | 0.78 | 3.099 | 14 |
| 249 | Cl 35 | −0.0062 −0.0064 −0.0179 | 0.55 | 2.461 | 14 |
| 250 | Cl 36 | −0.0200 0.0000 −0.0000 | 0.98 | 4.053 | 17 |
| 251 | Cl 36 | −0.0063 −0.0190 0.0000 | 0.64 | 3.198 | 14 |
| 252 | Cl 36 | −0.0062 −0.0064 −0.0179 | 1.26 | 6.702 | 15 |
| 253 | Cl 37 | −0.0200 0.0000 −0.0000 | 0.77 | 3.704 | 14 |
| 254 | Cl 37 | −0.0063 −0.0190 0.0000 | 0.66 | 3.192 | 14 |
| 255 | Cl 37 | −0.0062 −0.0064 −0.0179 | 1.23 | 4.886 | 16 |
| 256 | Cl 38 | −0.0200 0.0000 −0.0000 | 0.50 | 2.605 | 14 |
| 257 | Cl 38 | −0.0063 −0.0190 0.0000 | 0.95 | 4.287 | 14 |
| 258 | Cl 38 | −0.0062 −0.0064 −0.0179 | 0.58 | 2.538 | 16 |
| 259 | Cl 39 | −0.0200 0.0000 −0.0000 | 0.63 | 3.046 | 16 |
| 260 | Cl 39 | −0.0063 −0.0190 0.0000 | 0.89 | 3.466 | 16 |
| 261 | Cl 39 | −0.0062 −0.0064 −0.0179 | 0.68 | 2.994 | 16 |
| 262 | Cl 40 | −0.0200 0.0000 −0.0000 | 0.71 | 3.218 | 14 |
| 263 | Cl 40 | −0.0063 −0.0190 0.0000 | 0.63 | 2.669 | 16 |
| 264 | Cl 40 | −0.0062 −0.0064 −0.0179 | 0.68 | 3.043 | 14 |
| 265 | Cl 41 | −0.0200 0.0000 −0.0000 | 0.69 | 3.405 | 14 |
| 266 | Cl 41 | −0.0063 −0.0190 0.0000 | 0.55 | 3.055 | 15 |
| 267 | Cl 41 | −0.0062 −0.0064 −0.0179 | 0.74 | 3.803 | 14 |
| 268 | Cl 42 | −0.0200 0.0000 −0.0000 | 0.53 | 3.449 | 16 |
| 269 | Cl 42 | −0.0063 −0.0190 0.0000 | 1.08 | 5.948 | 16 |
| 270 | Cl 42 | −0.0062 −0.0064 −0.0179 | 0.59 | 3.485 | 16 |
| 271 | Cu 43 | −0.0200 0.0000 −0.0000 | 0.24 | 0.569 | 16 |
| 272 | Cu 43 | −0.0063 −0.0190 0.0000 | 1.55 | 7.733 | 15 |
| 273 | Cu 43 | −0.0062 −0.0064 −0.0179 | 0.20 | 0.585 | 16 |
| 274 | Cu 44 | −0.0200 0.0000 −0.0000 | 1.07 | 5.076 | 14 |
| 275 | Cu 44 | −0.0063 −0.0190 0.0000 | 0.27 | 1.069 | 15 |
| 276 | Cu 44 | −0.0062 −0.0064 −0.0179 | 0.42 | 2.658 | 16 |
| 277 | Cu 45 | −0.0200 0.0000 −0.0000 | 0.41 | 0.997 | 16 |
| 278 | Cu 45 | −0.0063 −0.0190 0.0000 | 1.33 | 6.116 | 16 |
| 279 | Cu 45 | −0.0062 −0.0064 −0.0179 | 0.34 | 1.282 | 16 |
| 280 | Cu 46 | −0.0200 0.0000 −0.0000 | 1.09 | 5.630 | 14 |
| 281 | Cu 46 | −0.0063 −0.0190 0.0000 | 0.50 | 2.394 | 14 |
| 282 | Cu 46 | −0.0062 −0.0064 −0.0179 | 1.89 | 8.893 | 14 |
| 283 | Ag 47 | −0.0200 0.0000 −0.0000 | 0.40 | 2.098 | 16 |
| 284 | Ag 47 | −0.0063 −0.0190 0.0000 | 0.39 | 2.092 | 14 |
| 285 | Ag 47 | −0.0062 −0.0064 −0.0179 | 0.55 | 2.362 | 17 |
| 286 | Ag 48 | −0.0200 0.0000 −0.0000 | 0.31 | 1.485 | 14 |
| 287 | Ag 48 | −0.0063 −0.0190 0.0000 | 0.68 | 3.389 | 15 |
| 288 | Ag 48 | −0.0062 −0.0064 −0.0179 | 0.31 | 1.789 | 16 |

## The run that the report quotes

```
DAV:   9    -0.363354556015E+03    0.19431E-03   -0.45688E-04  5760   0.114E-01    0.677E-02
DAV:  10    -0.363354487811E+03    0.68205E-04   -0.43867E-04  5625   0.112E-01    0.305E-02
DAV:  11    -0.363354432770E+03    0.55041E-04   -0.27371E-04  6075   0.895E-02    0.316E-02
DAV:  12    -0.363354418025E+03    0.14744E-04   -0.50337E-05  5070   0.279E-02    0.222E-02
DAV:  13    -0.363354431789E+03   -0.13764E-04   -0.10468E-05  4755   0.145E-02    0.899E-03
DAV:  14    -0.363354436313E+03   -0.45241E-05   -0.46318E-06  3735   0.868E-03    0.521E-03
DAV:  15    -0.363354435242E+03    0.10711E-05   -0.10233E-06  2520   0.732E-03
   1 F= -.36335444E+03 E0= -.36335444E+03  d E =-.333192E-25
```

```
  FREE ENERGIE OF THE ION-ELECTRON SYSTEM (eV)
  ---------------------------------------------------
  free  energy   TOTEN  =      -363.35443524 eV

  energy  without entropy=     -363.35443524  energy(sigma->0) =     -363.35443524
 POSITION                                       TOTAL-FORCE (eV/Angst)
 -----------------------------------------------------------------------------------
      7.46773      5.19853      8.45741         0.009217      0.014690     -0.002539
     13.37052     13.70356      7.43144        -0.003605      0.001571     -0.004151
      3.71975      4.27260      4.61106        -0.005032      0.003338      0.000370
      3.78325      5.39352      8.28253         0.015070     -0.010656     -0.007084
      5.67770      7.26878      5.59163         0.006294     -0.000380      0.012396
      9.57723     11.15526      0.08390         0.001654      0.007107     -0.006691
      7.71963     11.85384     10.13745         0.013001      0.003120     -0.002110
      9.52982      7.24337      5.68183        -0.004819     -0.002288     -0.001605
      9.49564     13.73992      7.31179         0.008934      0.011293     -0.004538
      5.74672      5.94737      2.02019        -0.004573     -0.006574      0.010549
      7.68367      4.08889      4.73728         0.002028     -0.003762     -0.000310
      5.68211      8.62194      9.25329         0.003342      0.001635      0.002971
      3.94123      2.77419      1.01682        -0.013601      0.007447     -0.001986
      5.69811     12.37064      3.74713        -0.002580      0.002591     -0.001945
      9.57440      6.04699      1.98120        -0.006066     -0.012211     -0.001852
      9.55413      8.58613      9.17916        -0.008370      0.002542      0.002995
      7.72906      9.20547      2.86263        -0.004560     -0.011184      0.001597
     11.62950     10.47716      6.51198        -0.008912     -0.006320      0.009142
      9.79505      4.57117      6.46794         0.002039     -0.000341      0.005168
      9.58202     11.13302      8.27449        -0.011097     -0.001254      0.005139
     13.13926     11.30950      8.68968         0.005757     -0.001897      0.001033
      5.81840      4.93690      6.61356        -0.000557     -0.000182     -0.003438
      7.63787      4.89855      0.33640         0.008382     -0.082623      0.022432
     11.55510     13.04825      5.68490         0.003334     -0.002997     -0.000608
      7.61842      6.67695      3.85632        -0.000487      0.000120     -0.000789
     11.50088     14.39467      9.07748         0.009061      0.001787     -0.004662
      5.52085      3.44750      3.21462        -0.000594      0.000027      0.001083
      5.46196      9.68440      4.32436        -0.006300      0.000088     -0.004703
      9.57942      9.89827      4.73625        -0.005116     -0.001272     -0.005863
      2.01751      3.47848      2.96049         0.002373      0.003063      0.001958
      7.46793      8.37111      7.18038        -0.004908     -0.008676     -0.002256
      7.63378     11.72852      1.91743        -0.003186      0.000773     -0.005194
      3.84097      5.36197      0.15441        -0.000725     -0.001135      0.001539
      7.44494     12.60021      5.84872        -0.007531      0.002406     -0.001814
      5.73023      5.99241      9.99724         0.006443      0.004226     -0.004987
     10.05679      8.73931      1.37347         0.010004     -0.000811     -0.005747
      6.23704      8.37838      0.72533         0.001617      0.003219      0.011442
      9.37937      5.98439      9.72904        -0.003933      0.002114      0.001198
      3.86023      6.58276      3.91148         0.001123      0.005819      0.002352
      7.59780     14.40800      9.12907         0.003903      0.006074      0.003272
     11.53066      7.87331      7.37181         0.001338     -0.004040     -0.000989
      7.64252      0.75191      1.76648        -0.027498     -0.087086      0.026570
      8.02288      2.80618      1.04368         0.009093      0.160473     -0.048825
     11.34939     11.97536      9.83764         0.002444      0.000774     -0.007460
      7.94069     10.49026      6.52518         0.009376      0.002939      0.000099
     11.39618      9.10354      3.09043        -0.002018      0.000410      0.006437
      5.64280     10.99790      0.19533         0.002335     -0.004511      0.003020
      9.58203     12.39545      3.80693        -0.002094      0.000554     -0.000616
 -----------------------------------------------------------------------------------
    total drift:                                0.009145     -0.002010      0.015248
```

Further known sources of error: the PAW files or their frozen cores.
